# A comparison of methods: KRbAgSn3F9 (part 1 of 2)

The nominal charges in KRbAgSn3F9 are K +1, Rb +1, Ag +1, Sn +2 and F -1.

VASP's OUTCAR for polymorph F1, relaxed in r2SCAN+D3(BJ)
  FREE ENERGIE OF THE ION-ELECTRON SYSTEM (eV)
  ---------------------------------------------------
  free  energy   TOTEN  =      -369.08286802 eV
  energy  without entropy=     -369.08286802  energy(sigma->0) =     -369.08286802
 Edisp (eV)   -2.06478
  in kB      -2.45368    -2.42643    -2.26166    -0.02902    -0.03032    -0.03692
  external pressure =       -2.38 kB  Pullay stress =        0.00 kB
 VOLUME and BASIS-vectors are now :
 -----------------------------------------------------------------------------
  energy-cutoff  :      600.00
  volume of cell :      552.49
      direct lattice vectors                 reciprocal lattice vectors
     7.460995077  0.017758772 -0.003044135     0.134156365 -0.052618107  0.001821293
     2.724747575  6.947092391  0.000342603    -0.000361102  0.144088935 -0.044457988
     1.147454985  3.294884162 10.669443641     0.000038288 -0.000019639  0.093727547
  length of vectors
     7.461016833  7.462328199 11.225415012     0.144117704  0.150792123  0.093727556

VASP's OUTCAR for polymorph F1, relaxed in r2SCAN+D4
  FREE ENERGIE OF THE ION-ELECTRON SYSTEM (eV)
  ---------------------------------------------------
  free  energy   TOTEN  =      -368.52842520 eV
  energy  without entropy=     -368.52842520  energy(sigma->0) =     -368.52842520
  Edisp (eV):   -1.49464
  in kB      -3.53125    -3.54470    -3.25208    -0.11220    -0.00330     0.01945
  external pressure =       -3.44 kB  Pullay stress =        0.00 kB
 VOLUME and BASIS-vectors are now :
 -----------------------------------------------------------------------------
  energy-cutoff  :      600.00
  volume of cell :      557.59
      direct lattice vectors                 reciprocal lattice vectors
     7.481456629  0.017509815 -0.001915409     0.133787074 -0.052471136  0.001791854
     2.731942679  6.965723581  0.000451998    -0.000347656  0.143699327 -0.044285076
     1.152097255  3.303259195 10.709603067     0.000023942 -0.000015449  0.093376332
  length of vectors
     7.481477365  7.482300182 11.266518862     0.143719908  0.150368832  0.093376336

VASP's OUTCAR for polymorph F1, relaxed in r2SCAN+rVV10
  FREE ENERGIE OF THE ION-ELECTRON SYSTEM (eV)
  ---------------------------------------------------
  free  energy   TOTEN  =      -357.44783725 eV
  energy  without entropy=     -357.44783725  energy(sigma->0) =     -357.44783725
  in kB      -3.23090    -3.12663    -2.93229    -0.08220     0.03755     0.02451
  external pressure =       -3.10 kB  Pullay stress =        0.00 kB
 VOLUME and BASIS-vectors are now :
 -----------------------------------------------------------------------------
  energy-cutoff  :      600.00
  volume of cell :      548.78
      direct lattice vectors                 reciprocal lattice vectors
     7.438090225 -0.017592586 -0.002482454     0.134319114 -0.052674319  0.001759648
     2.716277453  6.926259936 -0.006794699     0.000326171  0.144206335 -0.044662504
     1.151796942  3.292488613 10.639201942     0.000031549  0.000079806  0.093963899
  length of vectors
     7.438111444  7.439844493 11.196416187     0.144288962  0.150964607  0.093963938

VASP's OUTCAR for polymorph F2, relaxed in r2SCAN+D3(BJ)
  FREE ENERGIE OF THE ION-ELECTRON SYSTEM (eV)
  ---------------------------------------------------
  free  energy   TOTEN  =      -737.94003563 eV
  energy  without entropy=     -737.94003563  energy(sigma->0) =     -737.94003563
 Edisp (eV)   -4.11020
  in kB      -2.48550    -2.32531    -2.30030    -0.00136    -0.01650     0.02403
  external pressure =       -2.37 kB  Pullay stress =        0.00 kB
 VOLUME and BASIS-vectors are now :
 -----------------------------------------------------------------------------
  energy-cutoff  :      600.00
  volume of cell :     1113.12
      direct lattice vectors                 reciprocal lattice vectors
     8.391580349 -0.004354668 -0.001385946     0.119155943 -0.023555443  0.006669574
     2.183339921 11.047010899  0.008891838     0.000042617  0.090535073 -0.026426598
     0.020770714  3.505420127 12.009277561     0.000013720 -0.000069752  0.083289292
  length of vectors
     8.391581594 11.260706110 12.510441608     0.121644896  0.094313129  0.083289322

VASP's OUTCAR for polymorph F2, relaxed in r2SCAN+D4
  FREE ENERGIE OF THE ION-ELECTRON SYSTEM (eV)
  ---------------------------------------------------
  free  energy   TOTEN  =      -736.83814311 eV
  energy  without entropy=     -736.83814311  energy(sigma->0) =     -736.83814311
  Edisp (eV):   -2.98246
  in kB      -3.03778    -2.86766    -2.87200     0.04077    -0.04727     0.00574
  external pressure =       -2.93 kB  Pullay stress =        0.00 kB
 VOLUME and BASIS-vectors are now :
 -----------------------------------------------------------------------------
  energy-cutoff  :      600.00
  volume of cell :     1121.43
      direct lattice vectors                 reciprocal lattice vectors
     8.406818565 -0.008805626  0.002672813     0.118924442 -0.023412153  0.006597708
     2.181470819 11.083805332  0.009934642     0.000102889  0.090225106 -0.026368465
     0.024742727  3.517398121 12.035595140    -0.000026495 -0.000069276  0.083107176
  length of vectors
     8.406823602 11.296444320 12.539069029     0.121386497  0.093999342  0.083107209

VASP's OUTCAR for polymorph F2, relaxed in r2SCAN+rVV10
  FREE ENERGIE OF THE ION-ELECTRON SYSTEM (eV)
  ---------------------------------------------------
  free  energy   TOTEN  =      -714.62785714 eV
  energy  without entropy=     -714.62785714  energy(sigma->0) =     -714.62785714
  in kB      -2.08130    -2.30528    -2.21561    -0.04021     0.01812     0.00196
  external pressure =       -2.20 kB  Pullay stress =        0.00 kB
 VOLUME and BASIS-vectors are now :
 -----------------------------------------------------------------------------
  energy-cutoff  :      600.00
  volume of cell :     1101.18
      direct lattice vectors                 reciprocal lattice vectors
     8.383771780  0.017981341 -0.002938686     0.119330641 -0.023423427  0.006694063
     2.163401103 11.012711146 -0.030564433    -0.000204062  0.090769975 -0.026761461
     0.021170418  3.515067382 11.922303391     0.000028890  0.000226928  0.083809453
  length of vectors
     8.383791578 11.223236846 12.429700923     0.121791909  0.094633006  0.083809765

VASP's OUTCAR for polymorph S274, relaxed in r2SCAN+D3(BJ)
  FREE ENERGIE OF THE ION-ELECTRON SYSTEM (eV)
  ---------------------------------------------------
  free  energy   TOTEN  =      -368.79504635 eV
  energy  without entropy=     -368.79504635  energy(sigma->0) =     -368.79504635
 Edisp (eV)   -2.05496
  in kB      -2.88356    -2.95308    -2.94664    -0.01178    -0.00831     0.00254
  external pressure =       -2.93 kB  Pullay stress =        0.00 kB
 VOLUME and BASIS-vectors are now :
 -----------------------------------------------------------------------------
  energy-cutoff  :      600.00
  volume of cell :      556.29
      direct lattice vectors                 reciprocal lattice vectors
     6.125121371  0.000196825  0.001758258     0.163274974 -0.000035966 -0.044945188
     0.001044235  8.575763773 -0.003069055     0.000003161  0.116599077 -0.024064346
     2.915734464  2.185626328 10.590407599    -0.000027107  0.000033796  0.094425560
  length of vectors
     6.125121626  8.575764386 11.199785847     0.169348128  0.119056447  0.094425570

VASP's OUTCAR for polymorph S274, relaxed in r2SCAN+D4
  FREE ENERGIE OF THE ION-ELECTRON SYSTEM (eV)
  ---------------------------------------------------
  free  energy   TOTEN  =      -368.24690734 eV
  energy  without entropy=     -368.24690734  energy(sigma->0) =     -368.24690734
  Edisp (eV):   -1.49521
  in kB      -3.07974    -3.22866    -3.24688    -0.03271     0.00098     0.00502
  external pressure =       -3.19 kB  Pullay stress =        0.00 kB
 VOLUME and BASIS-vectors are now :
 -----------------------------------------------------------------------------
  energy-cutoff  :      600.00
  volume of cell :      560.17
      direct lattice vectors                 reciprocal lattice vectors
     6.145436543  0.000387682  0.002080191     0.162737547 -0.000043797 -0.044826880
     0.001315029  8.582898966 -0.003611648     0.000000771  0.116500656 -0.023989211
     2.926020554  2.186870243 10.620360496    -0.000031875  0.000039627  0.094159385
  length of vectors
     6.145436907  8.582899827 11.231030888     0.168798579  0.118944882  0.094159398

VASP's OUTCAR for polymorph S274, relaxed in r2SCAN+rVV10
  FREE ENERGIE OF THE ION-ELECTRON SYSTEM (eV)
  ---------------------------------------------------
  free  energy   TOTEN  =      -357.14471077 eV
  energy  without entropy=     -357.14471077  energy(sigma->0) =     -357.14471077
  in kB      -3.02554    -2.92369    -2.90441     0.00796     0.02616    -0.01730
  external pressure =       -2.95 kB  Pullay stress =        0.00 kB
 VOLUME and BASIS-vectors are now :
 -----------------------------------------------------------------------------
  energy-cutoff  :      600.00
  volume of cell :      550.08
      direct lattice vectors                 reciprocal lattice vectors
     6.091873637  0.000475363  0.008998248     0.164086153  0.000030860  0.045328304
     0.000105439  8.562075441 -0.006210759    -0.000044745  0.116811610  0.024121936
    -2.912220183 -2.178393685 10.543571764    -0.000140063  0.000068782  0.094820044
  length of vectors
     6.091880301  8.562077694 11.153175825     0.170231965  0.119276243  0.094820173

VASP's OUTCAR for polymorph S544, relaxed in r2SCAN+D3(BJ)
  FREE ENERGIE OF THE ION-ELECTRON SYSTEM (eV)
  ---------------------------------------------------
  free  energy   TOTEN  =      -368.75880149 eV
  energy  without entropy=     -368.75880149  energy(sigma->0) =     -368.75880149
 Edisp (eV)   -2.06546
  in kB      -3.18658    -3.18242    -3.00405     0.00252    -0.02035    -0.03603
  external pressure =       -3.12 kB  Pullay stress =        0.00 kB
 VOLUME and BASIS-vectors are now :
 -----------------------------------------------------------------------------
  energy-cutoff  :      600.00
  volume of cell :      552.89
      direct lattice vectors                 reciprocal lattice vectors
     7.553929248 -0.020539017  0.003056058     0.132234599 -0.053995377  0.000059076
     2.856396045  6.995314284  0.004105866     0.000407691  0.142814478 -0.047903732
     1.425416845  3.502280884 10.453414099    -0.000038819 -0.000040309  0.095681324
  length of vectors
     7.553957789  7.556019928 11.116278644     0.142833797  0.150635019  0.095681341

VASP's OUTCAR for polymorph S544, relaxed in r2SCAN+D4
  FREE ENERGIE OF THE ION-ELECTRON SYSTEM (eV)
  ---------------------------------------------------
  free  energy   TOTEN  =      -368.23647681 eV
  energy  without entropy=     -368.23647681  energy(sigma->0) =     -368.23647681
  Edisp (eV):   -1.53112
  in kB      -3.24987    -3.51379    -2.44722     0.16476     0.01001    -0.03081
  external pressure =       -3.07 kB  Pullay stress =        0.00 kB
 VOLUME and BASIS-vectors are now :
 -----------------------------------------------------------------------------
  energy-cutoff  :      600.00
  volume of cell :      557.01
      direct lattice vectors                 reciprocal lattice vectors
     7.583488952  0.036396980  0.000205330     0.132122812 -0.053628235  0.000096888
     2.853630107  7.030433684  0.001213276    -0.000682752  0.142524106 -0.047765155
     1.419132212  3.515200792 10.468550360    -0.000002512 -0.000015466  0.095529744
  length of vectors
     7.583576298  7.587503150 11.133782802     0.142591846  0.150316655  0.095529745

VASP's OUTCAR for polymorph S544, relaxed in r2SCAN+rVV10
  FREE ENERGIE OF THE ION-ELECTRON SYSTEM (eV)
  ---------------------------------------------------
  free  energy   TOTEN  =      -357.13883879 eV
  energy  without entropy=     -357.13883879  energy(sigma->0) =     -357.13883879
  in kB      -3.06030    -3.15075    -2.84647     0.11749     0.01907    -0.01505
  external pressure =       -3.02 kB  Pullay stress =        0.00 kB
 VOLUME and BASIS-vectors are now :
 -----------------------------------------------------------------------------
  energy-cutoff  :      600.00
  volume of cell :      546.04
      direct lattice vectors                 reciprocal lattice vectors
     7.525637906 -0.047194597 -0.001671645     0.132540240 -0.054035540  0.000025890
     2.842147539  6.971319741  0.004261164     0.000886814  0.143112680 -0.048040474
     1.415426841  3.476782984 10.383472768     0.000020974 -0.000067430  0.096326612
  length of vectors
     7.525786073  7.528420799 11.041193766     0.143131952  0.150963283  0.096326638

VASP's OUTCAR for polymorph F3, relaxed in r2SCAN+D3(BJ)
  FREE ENERGIE OF THE ION-ELECTRON SYSTEM (eV)
  ---------------------------------------------------
  free  energy   TOTEN  =      -368.67811844 eV
  energy  without entropy=     -368.67811844  energy(sigma->0) =     -368.67811844
 Edisp (eV)   -2.12328
  in kB      -2.39424    -2.19509    -2.19732    -0.00918    -0.10481    -0.05541
  external pressure =       -2.26 kB  Pullay stress =        0.00 kB
 VOLUME and BASIS-vectors are now :
 -----------------------------------------------------------------------------
  energy-cutoff  :      600.00
  volume of cell :      537.09
      direct lattice vectors                 reciprocal lattice vectors
     7.448637504  0.005383918 -0.008882903     0.134247501 -0.033561556 -0.024735265
     1.850916789  7.423539110 -0.026867279    -0.000135192  0.134625374 -0.031767165
     2.361109035  2.292285127  9.704376852     0.000122509  0.000342000  0.102935696
  length of vectors
     7.448644747  7.650852746 10.247162391     0.140572412  0.138322675  0.102936337

VASP's OUTCAR for polymorph F3, relaxed in r2SCAN+D4
  FREE ENERGIE OF THE ION-ELECTRON SYSTEM (eV)
  ---------------------------------------------------
  free  energy   TOTEN  =      -368.09906575 eV
  energy  without entropy=     -368.09906575  energy(sigma->0) =     -368.09906575
  Edisp (eV):   -1.52059
  in kB      -3.18342    -2.96370    -2.91683     0.10558    -0.22248    -0.10659
  external pressure =       -3.02 kB  Pullay stress =        0.00 kB
 VOLUME and BASIS-vectors are now :
 -----------------------------------------------------------------------------
  energy-cutoff  :      600.00
  volume of cell :      543.78
      direct lattice vectors                 reciprocal lattice vectors
     7.475733733  0.008691661 -0.003622789     0.133793122 -0.033523001 -0.024735816
     1.860922176  7.451331116 -0.032842762    -0.000171174  0.134108228 -0.031475146
     2.377625793  2.292238685  9.753761789     0.000049118  0.000439117  0.102409376
  length of vectors
     7.475739663  7.680263368 10.297734297     0.140129411  0.137752426  0.102410329

VASP's OUTCAR for polymorph F3, relaxed in r2SCAN+rVV10
  FREE ENERGIE OF THE ION-ELECTRON SYSTEM (eV)
  ---------------------------------------------------
  free  energy   TOTEN  =      -357.08675938 eV
  energy  without entropy=     -357.08675938  energy(sigma->0) =     -357.08675938
  in kB      -2.91276    -2.87973    -3.44418     0.13245    -0.12505    -0.07801
  external pressure =       -3.08 kB  Pullay stress =        0.00 kB
 VOLUME and BASIS-vectors are now :
 -----------------------------------------------------------------------------
  energy-cutoff  :      600.00
  volume of cell :      530.68
      direct lattice vectors                 reciprocal lattice vectors
     7.421062829 -0.103944744  0.009404410     0.134289411 -0.035253057 -0.024937709
     1.942098548  7.359174302  0.054932043     0.001939156  0.135607165 -0.031362330
     2.381363016  2.209379435  9.700348116    -0.000141174 -0.000733751  0.103290862
  length of vectors
     7.421796714  7.611321219 10.229809425     0.141061381  0.139200069  0.103293565

VASP's OUTCAR for polymorph S574, relaxed in r2SCAN+D3(BJ)
  FREE ENERGIE OF THE ION-ELECTRON SYSTEM (eV)
  ---------------------------------------------------
  free  energy   TOTEN  =      -368.70908057 eV
  energy  without entropy=     -368.70908057  energy(sigma->0) =     -368.70908057
 Edisp (eV)   -2.06752
  in kB      -2.41499    -2.45791    -2.12539     0.00000    -0.00000     0.02078
  external pressure =       -2.33 kB  Pullay stress =        0.00 kB
 VOLUME and BASIS-vectors are now :
 -----------------------------------------------------------------------------
  energy-cutoff  :      600.00
  volume of cell :      552.80
      direct lattice vectors                 reciprocal lattice vectors
     7.383860431  0.000000000 -0.020064135     0.135564198  0.047394021  0.049198016
    -2.577896998  0.000000000  7.103346118     0.000382915 -0.000000000  0.140917689
     3.691930216-10.549853850 -0.010032068     0.000000000 -0.094788043  0.000000000
  length of vectors
     7.383887691  7.556657925 11.177202942     0.151803458  0.140918209  0.094788043

VASP's OUTCAR for polymorph S574, relaxed in r2SCAN+D4
  FREE ENERGIE OF THE ION-ELECTRON SYSTEM (eV)
  ---------------------------------------------------
  free  energy   TOTEN  =      -368.15759698 eV
  energy  without entropy=     -368.15759698  energy(sigma->0) =     -368.15759698
  Edisp (eV):   -1.50023
  in kB      -2.89252    -2.95427    -2.66003    -0.00000    -0.00000    -0.04091
  external pressure =       -2.84 kB  Pullay stress =        0.00 kB
 VOLUME and BASIS-vectors are now :
 -----------------------------------------------------------------------------
  energy-cutoff  :      600.00
  volume of cell :      557.68
      direct lattice vectors                 reciprocal lattice vectors
     7.407650229  0.000000000 -0.028830538     0.135187300  0.047221742  0.049261492
    -2.594588732  0.000000000  7.120276543     0.000547384 -0.000000000  0.140643447
     3.703825114-10.588342879 -0.014415269     0.000000000 -0.094443485  0.000000000
  length of vectors
     7.407706333  7.578273467 11.217465543     0.151433793  0.140644512  0.094443485

VASP's OUTCAR for polymorph S574, relaxed in r2SCAN+rVV10
  FREE ENERGIE OF THE ION-ELECTRON SYSTEM (eV)
  ---------------------------------------------------
  free  energy   TOTEN  =      -357.06980267 eV
  energy  without entropy=     -357.06980267  energy(sigma->0) =     -357.06980267
  in kB      -2.96737    -2.61752    -2.90011     0.00000    -0.00000    -0.01227
  external pressure =       -2.83 kB  Pullay stress =        0.00 kB
 VOLUME and BASIS-vectors are now :
 -----------------------------------------------------------------------------
  energy-cutoff  :      600.00
  volume of cell :      544.81
      direct lattice vectors                 reciprocal lattice vectors
     7.337813805 -0.000000000  0.050840866     0.135934348  0.047624348  0.049941445
    -2.591601921  0.000000000  7.054015356    -0.000979729 -0.000000000  0.141403284
     3.668906903-10.498831439  0.025420433    -0.000000000 -0.095248696  0.000000000
  length of vectors
     7.337989931  7.515020503 11.121465085     0.152447936  0.141406678  0.095248696

VASP's OUTCAR for polymorph S746, relaxed in r2SCAN+D3(BJ)
  FREE ENERGIE OF THE ION-ELECTRON SYSTEM (eV)
  ---------------------------------------------------
  free  energy   TOTEN  =      -552.97264502 eV
  energy  without entropy=     -552.97264502  energy(sigma->0) =     -552.97264502
 Edisp (eV)   -3.12069
  in kB      -2.25727    -2.07312    -2.38004    -0.02314    -0.04373    -0.06684
  external pressure =       -2.24 kB  Pullay stress =        0.00 kB
 VOLUME and BASIS-vectors are now :
 -----------------------------------------------------------------------------
  energy-cutoff  :      600.00
  volume of cell :      823.95
      direct lattice vectors                 reciprocal lattice vectors
     4.319741089  0.000000000  0.000000000     0.231495356 -0.033639483 -0.030882628
     2.002442334 13.780119500  0.000000000     0.000000000  0.072568311 -0.011000509
     2.151449748  2.098235295 13.841667714    -0.000000000 -0.000000000  0.072245630
  length of vectors
     4.319741089 13.924850762 14.164148138     0.235956461  0.073397350  0.072245630

VASP's OUTCAR for polymorph S746, relaxed in r2SCAN+D4
  FREE ENERGIE OF THE ION-ELECTRON SYSTEM (eV)
  ---------------------------------------------------
  free  energy   TOTEN  =      -552.14088506 eV
  energy  without entropy=     -552.14088506  energy(sigma->0) =     -552.14088506
  Edisp (eV):   -2.26214
  in kB      -3.67059    -3.46948    -3.45235    -0.02272     0.03034    -0.07357
  external pressure =       -3.53 kB  Pullay stress =        0.00 kB
 VOLUME and BASIS-vectors are now :
 -----------------------------------------------------------------------------
  energy-cutoff  :      600.00
  volume of cell :      831.92
      direct lattice vectors                 reciprocal lattice vectors
     4.329345504  0.000461082  0.000438530     0.230988485 -0.033442980 -0.030875263
     2.006462903 13.853449895  0.005479592    -0.000006578  0.072189475 -0.010962437
     2.159240977  2.106758641 13.872060522    -0.000007300 -0.000027458  0.072092650
  length of vectors
     4.329345551 13.997999764 14.196295879     0.235430234  0.073017089  0.072092656

VASP's OUTCAR for polymorph S746, relaxed in r2SCAN+rVV10
  FREE ENERGIE OF THE ION-ELECTRON SYSTEM (eV)
  ---------------------------------------------------
  free  energy   TOTEN  =      -535.52774125 eV
  energy  without entropy=     -535.52774125  energy(sigma->0) =     -535.52774125
  in kB      -3.73594    -3.47237    -3.19298     0.01439    -0.01798    -0.03135
  external pressure =       -3.47 kB  Pullay stress =        0.00 kB
 VOLUME and BASIS-vectors are now :
 -----------------------------------------------------------------------------
  energy-cutoff  :      600.00
  volume of cell :      815.00
      direct lattice vectors                 reciprocal lattice vectors
     4.314936912  0.001909599 -0.003684901     0.231773408  0.033984187  0.041393156
    -2.002854642 13.721288492 -0.050693996    -0.000022966  0.072916351  0.010894437
    -2.158114627 -2.058678407 13.774163249     0.000061920  0.000277451  0.072650860
  length of vectors
     4.314938908 13.866786019 14.093373930     0.237880708  0.073725732  0.072651417

VASP's OUTCAR for polymorph S742, relaxed in r2SCAN+D3(BJ)
  FREE ENERGIE OF THE ION-ELECTRON SYSTEM (eV)
  ---------------------------------------------------
  free  energy   TOTEN  =      -368.71334333 eV
  energy  without entropy=     -368.71334333  energy(sigma->0) =     -368.71334333
 Edisp (eV)   -2.06620
  in kB      -3.19388    -3.15677    -3.25173     0.01307    -0.01925     0.01144
  external pressure =       -3.20 kB  Pullay stress =        0.00 kB
 VOLUME and BASIS-vectors are now :
 -----------------------------------------------------------------------------
  energy-cutoff  :      600.00
  volume of cell :      552.55
      direct lattice vectors                 reciprocal lattice vectors
     7.550673535  0.011098370  0.001625170     0.132528111 -0.054111356 -0.046735784
     2.853125013  6.989913972 -0.002448917    -0.000210478  0.143149303  0.000323152
     3.687037596 -0.018228736 10.476394381    -0.000020608  0.000041856  0.095460013
  length of vectors
     7.550681866  7.549783154 11.106278303     0.150585433  0.143149822  0.095460025

VASP's OUTCAR for polymorph S742, relaxed in r2SCAN+D4
  FREE ENERGIE OF THE ION-ELECTRON SYSTEM (eV)
  ---------------------------------------------------
  free  energy   TOTEN  =      -368.18479493 eV
  energy  without entropy=     -368.18479493  energy(sigma->0) =     -368.18479493
  Edisp (eV):   -1.52393
  in kB      -3.67034    -3.69115    -3.47978     0.04269    -0.01655    -0.02666
  external pressure =       -3.61 kB  Pullay stress =        0.00 kB
 VOLUME and BASIS-vectors are now :
 -----------------------------------------------------------------------------
  energy-cutoff  :      600.00
  volume of cell :      557.97
      direct lattice vectors                 reciprocal lattice vectors
     7.568443267  0.017866860 -0.002645288     0.132239179 -0.054150648 -0.046415323
     2.866087251  7.004630521 -0.006382765    -0.000337218  0.142901020  0.000368328
     3.689763527 -0.018443778 10.533806588     0.000033004  0.000072990  0.094921011
  length of vectors
     7.568464818  7.568311938 11.161351902     0.150246049  0.142901893  0.094921045

VASP's OUTCAR for polymorph S742, relaxed in r2SCAN+rVV10
  FREE ENERGIE OF THE ION-ELECTRON SYSTEM (eV)
  ---------------------------------------------------
  free  energy   TOTEN  =      -357.09085659 eV
  energy  without entropy=     -357.09085659  energy(sigma->0) =     -357.09085659
  in kB      -3.67504    -3.80761    -4.21426     0.21745    -0.03124    -0.05063
  external pressure =       -3.90 kB  Pullay stress =        0.00 kB
 VOLUME and BASIS-vectors are now :
 -----------------------------------------------------------------------------
  energy-cutoff  :      600.00
  volume of cell :      547.23
      direct lattice vectors                 reciprocal lattice vectors
     7.522136012 -0.023378706  0.017014300     0.132770527 -0.054427969  0.000563227
     2.852615074  6.958678271  0.006243905     0.000552011  0.143521191 -0.046840765
     1.350898769  3.403433116 10.444118112    -0.000216624  0.000002865  0.095774758
  length of vectors
     7.522191584  7.520681820 11.067424615     0.143494717  0.150972495  0.095775003
